# Thermal conductivity of the lattice: Sn2B2OF8, polymorph S9

The nominal charges in Sn2B2OF8 are Sn +2, B +3, O -2 and F -1.

Thermal conductivity of the lattice of polymorph S9, from three-phonon and isotope scattering in the learned potential (phono3py, relaxation times, with the terms between branches)
| T (K) | Mean over directions (W/(m K)) | Share from coherence between branches |
| --- | --- | --- |
| 100 | 0.967 | 16% |
| 200 | 0.677 | 37% |
| 300 | 0.611 | 52% |
| 600 | 0.600 | 73% |
| 900 | 0.630 | 82% |

At 300 K, in W/(m K)
| Mean | Error bar | Along a | Along b | Along c | Mean with 30 nm grains |
| --- | --- | --- | --- | --- | --- |
| 0.611 | ±0.007 | 0.636 | 0.524 | 0.688 | 0.555 |

Sources of the error bar of S9, added in quadrature
| Source | Arithmetic | Change (W/(m K)) |
| --- | --- | --- |
| Mesh | 0.614 − 0.611 | 0.003 |
| Range of the constants | 0.620 − 0.614 | 0.006 |

Diffusivity κ/C and effusivity √(κC) of S9, from the mean conductivity and the harmonic heat capacity
| T (K) | κ (W/(m K)) | C (MJ/(m³ K)) | Diffusivity (mm²/s) | Effusivity (W √s/(m² K)) |
| --- | --- | --- | --- | --- |
| 100 | 0.967 | 1.18 | 0.819 | 1070 |
| 300 | 0.611 | 2.20 | 0.278 | 1160 |
| 600 | 0.600 | 2.71 | 0.222 | 1280 |

The modes of S9 at 300 K, with medians weighted by the heat carried as particles
| Median frequency (THz) | Speed (km/s) | Lifetime (ps) | Mean free path (nm) |
| --- | --- | --- | --- |
| 0.9 | 1.41 | 3.1 | 4.4 |

Anharmonicity of S9
| T (K) | Width ÷ frequency, capped at 100%, mean by heat capacity | Heat capacity in overdamped modes | Anharmonic share of the rms force |
| --- | --- | --- | --- |
| 100 | 1.9% | 0.0% | 24% |
| 300 | 4.9% | 0.0% | 32% |
| 600 | 8.8% | 0.0% | 46% |

Limits and warnings
The bar is the mean's alone, and covers the mesh and the range of the third-order constants, but those constants weren't tested against DFT for S9. It doesn't cover the harmonic supercell's size, four-phonon scattering, the shift of frequencies with temperature or defects, which may matter more.
The formula for the coherence counts beating within one layer, chain or molecular unit as flow, even where no force joins that unit to the next. So it can overstate the conductivity across weak bonds, and with it the mean, which the bar doesn't cover.
With the force constants interpolated between the supercell's own wave vectors, S9 has imaginary modes down to 0.30i THz, which are left out of any sum that meets them. At q = (0, 0, −1/2) in the conventional cell's reciprocal axes, interpolation gives 0.30i THz, and a supercell that holds that wave vector gives 0.28 THz. So that mode is an artefact of the interpolation.
In S9 46% of the rms force at 600 K isn't harmonic, so its values at that temperature and above are rough.
No separate long-range electric term is added to the phonons, so the splitting of longitudinal from transverse optical modes is missing at Γ and rough near it.
The values are for a perfect crystal, and assume that the phase survives at each temperature.

Wall time and hardware
The test of anharmonicity, the third-order constants and phono3py's three runs, in the learned potential, for S9 (52 atoms in the cell): 2,946 s on one H100 and 20 CPU cores, both shared with up to five other calculations.


The terms between branches here have Lorentzian lines, which overstate the pairs of modes that lie far apart in frequency. A rough
  test took the modes as damped oscillators instead, with 16 wave vectors, a small supercell and the widths found before. At 300 K
  it lowers the mean conductivity of S9 by 9%, or 13% in the worst direction. So the values with Lorentzians are probably too high
  by about that much, which their bars don't cover.

These values are the first run's, whose Lorentzian lines overstate the terms between branches. Those of the later run, with no
  mesh and with damped oscillators, replace them.